# A search for surface states for S2: MnSnOF6

Its self-consistent runs, the preliminary ones and those for corrections included. Energies and band edges depend on the cutoff and k-points, and different programs and functionals share no zero. A gap that is reported also takes in k-points off these meshes
| Program | Functional | Cutoff (eV) | Cell | Å³/atom | k-points | Energy (eV) | Band edges on its mesh (eV) | Pressure (GPa) | Largest force (eV/Å) |
| --- | --- | --- | --- | --- | --- | --- | --- | --- | --- |
| Our DFT code | r2scan+rvv10 (spin) | 500 | Mn2Sn2O2F12 | 14.031 | 17 | −30733.62747 | 3.7259 5.8164 | −0.296 | 0.1417 |
| Our DFT code | r2scan+rvv10 (spin) | 500 | Mn2Sn2O2F12 | 14.031 | 43 | −30733.62750 | 3.7279 5.8164 | −0.296 | 0.1417 |
| Our DFT code | r2scan+rvv10 (spin) | 500 | Mn2Sn2O2F12 | 14.031 | 43 | −30733.62750 | 3.7279 5.8164 |  |  |
| Our DFT code | r2scan+rvv10 (spin) | 500 | F36Sn6Mn6O6 | 21.005 | 10 | −92196.51978 | −0.1770 1.7213 | −0.895 | 2.8673 |
| Our DFT code | r2scan+rvv10 (spin) | 500 | Mn2Sn2O2F12 | 14.031 | 17 | −30733.62742 | 3.7260 5.8153 | −0.296 | 0.1417 |
| Our DFT code | r2scan+rvv10 (spin) | 500 | F24Sn4Mn4O4 | 24.491 | 5 | −61464.59567 | −0.7304 0.6206 | −0.175 | 0.1420 |
| Our DFT code | r2scan+rvv10 (spin) | 500 | F24Sn4Mn4O4 | 24.491 | 10 | −61464.59606 | −0.7070 0.6031 | −0.175 | 0.1419 |
| Our DFT code | r2scan+rvv10 (spin) | 500 | F36O6Mn6Sn6 | 20.686 | 7 | −92196.62207 | 0.1399 1.8596 | −0.932 | 2.6651 |
| Our DFT code | r2scan+rvv10 (spin) | 500 | F24O4Mn4Sn4 | 24.013 | 4 | −61464.51552 | −0.5558 0.8327 | −0.195 | 0.1420 |
| Our DFT code | r2scan+rvv10 (spin) | 500 | F24O4Mn4Sn4 | 24.013 | 7 | −61464.51627 | −0.5561 0.8153 | −0.195 | 0.1419 |
| Our DFT code | r2scan+rvv10 (spin) | 500 | F36Sn6Mn6O6 | 21.005 | 5 | −92198.26153 | 0.4471 1.7602 | −0.200 | 0.1419 |
| Our DFT code | r2scan+rvv10 (spin) | 500 | F36Sn6Mn6O6 | 21.005 | 10 | −92198.26243 | 0.4756 1.7429 | −0.200 | 0.1419 |
| Our DFT code | r2scan+rvv10 (spin) | 500 | Mn2Sn2O2F12 | 14.031 | 13 | −30733.62740 | 3.7266 5.8169 | −0.296 | 0.1417 |
